# The study of a defect for S3: RbMgAuBr4

Its self-consistent runs, the preliminary ones and those for corrections included. Energies and band edges depend on the cutoff and k-points, and different programs and functionals share no zero. A gap that is reported also takes in k-points off these meshes
| Program | Functional | Cutoff (eV) | Cell | Å³/atom | k-points | Energy (eV) | Band edges on its mesh (eV) | Pressure (GPa) | Largest force (eV/Å) |
| --- | --- | --- | --- | --- | --- | --- | --- | --- | --- |
| Our DFT code | r2scan+rvv10 | 500 | Rb4Mg4Au4Br16 | 29.873 | 10 | −118152.24306 | 4.1128 6.5962 | −0.005 | 0.0335 |
| Our DFT code | r2scan+rvv10 | 500 | Rb4Mg4Au4Br16 | 29.806 | 10 | −118152.24519 | 4.1522 6.6188 | 0.004 | 0.0089 |
| Our DFT code | r2scan+rvv10 | 500 | Rb4Mg4Au4Br16 | 29.806 | 31 | −118152.24527 | 4.1635 6.6188 | 0.004 | 0.0089 |
| Our DFT code | r2scan (the frozen core as stored) | 500 | Rb4Mg4Au4Br16 | 29.806 | 10 | −118194.71646 | 4.1679 6.6614 | 0.768 | 0.0246 |
| Our DFT code | r2scan (the frozen core as stored) | 500 | Rb4Mg4Au4Br16 | 29.806 | 31 | −118194.71653 | 4.1787 6.6614 | 0.768 | 0.0246 |
| Our DFT code | r2scan (the frozen core as stored) | 500 | Rb4Mg4Au4Br16 | 29.806 | 31 | −118194.71653 | 4.1787 6.6614 |  |  |
| Our DFT code | hse06 (the frozen core as stored) | 500 | Rb4Mg4Au4Br16 | 29.806 | 6 | −117980.00096 | 3.7294 6.9321 |  |  |
| Our DFT code | r2scan (the frozen core as stored) | 500 | Rb4Mg4Au4Br16 | 29.806 | 16 | −118194.71654 | 4.1787 6.6614 | 0.768 | 0.0246 |
| VASP | r2scan | 330 | Rb4Mg4Au4Br16 | 29.806 | 16 | −523.99346 |  | 0.686 | 0.0903 |
| VASP | r2scan+rvv10 | 330 | Rb4Mg4Au4Br16 | 29.806 | 16 | −518.10305 |  | 0.029 | 0.0681 |
| Our DFT code | r2scan | 500 | Rb4Mg4Au4Br16 | 29.806 | 10 | −118194.71565 | 4.1717 6.6697 | 0.788 | 0.0224 |
| Our DFT code | r2scan | 500 | Rb4Mg4Au4Br16 | 29.806 | 31 | −118194.71571 | 4.1824 6.6697 | 0.788 | 0.0224 |
| Our DFT code | r2scan | 500 | Rb4Mg4Au4Br16 | 29.806 | 10 | −118194.71565 | 4.1717 6.6697 |  |  |
| Our DFT code | r2scan | 500 | Rb4Mg4Au4Br16 | 29.806 | 13 | −118194.71567 | 4.1978 6.6697 |  |  |
| VASP | r2scan+rvv10 | 330 | Au1 | 17.537 | 104 | −50.38524 |  | −2.522 | 0.0000 |
| VASP | r2scan+rvv10 | 330 | Mg2 | 22.578 | 105 | −8.04209 |  | −0.429 | 0.0000 |
| VASP | r2scan+rvv10 | 330 | Rb1 | 94.471 | 35 | −13.64053 |  | −0.076 | 0.0000 |
| Our DFT code | r2scan+rvv10 (spin) | 500 | Mg1Br2 | 27.920 | 24 | −7514.06580 | 1.7303 6.9345 | −0.557 | 0.0252 |
| Our DFT code | r2scan+rvv10 | 500 | Mg1Br2 | 26.552 | 12 | −7514.07469 | 2.3381 7.5080 | 0.091 | 0.0123 |
| Our DFT code | r2scan+rvv10 | 500 | Mg1Br2 | 26.535 | 17 | −7514.07515 | 2.3811 7.4965 | −0.013 | 0.0063 |
| Our DFT code | r2scan+rvv10 | 500 | Mg1Br2 | 26.535 | 69 | −7514.07694 | 2.3803 7.4961 | −0.027 | 0.0073 |
| Our DFT code | r2scan+rvv10 (spin) | 500 | Rb2Au2Br6 | 33.890 | 10 | −49632.35577 | 3.2588 4.1765 | −0.864 | 0.1248 |
| Our DFT code | r2scan+rvv10 | 500 | Rb2Au2Br6 | 32.423 | 10 | −49632.39358 | 3.8040 4.6582 | 0.011 | 0.0199 |
| Our DFT code | r2scan+rvv10 | 500 | Rb2Au2Br6 | 32.423 | 42 | −49632.39996 | 3.8822 4.3807 | 0.013 | 0.0084 |
| Our DFT code | r2scan+rvv10 | 500 | Rb2Au2Br6 | 32.423 | 37 | −49632.39951 | 3.8937 4.3812 | 0.013 | 0.0081 |
| Our DFT code | r2scan+rvv10 (spin) | 500 | Rb2Mg2Br6 | 31.583 | 9 | −27172.25400 | 2.1319 6.7642 | −0.605 | 0.0069 |
| Our DFT code | r2scan+rvv10 | 500 | Rb2Mg2Br6 | 30.397 | 6 | −27172.27844 | 2.4872 7.2067 | −0.004 | 0.0116 |
| Our DFT code | r2scan+rvv10 | 500 | Rb2Mg2Br6 | 30.397 | 20 | −27172.28067 | 2.4868 7.2065 | −0.010 | 0.0112 |

Its other runs
| Program | Run | Functional | Cutoff or basis | Atoms | k-mesh | Charge | Energy (eV) | Levels round the gap (eV) |
| --- | --- | --- | --- | --- | --- | --- | --- | --- |
| VASP | supercell | pbesol | 300 eV | 56 | one point |  | −176.01108 | 0.432 0.572 2.940 3.276 |
| VASP | supercell | pbesol | 300 eV | 55 | one point | -1 | −171.98254 | 0.316 0.462 2.853 3.248 |
| VASP | supercell | pbesol | 300 eV | 55 | one point | -1 | −171.83784 | 0.187 0.315 2.847 3.226 |
| VASP | supercell | pbesol | 300 eV | 55 | one point | -1 | −171.83823 | 0.171 0.319 2.840 3.223 |
| VASP | supercell | pbesol | 300 eV | 55 | one point | -1 | −171.10998 | 0.310 0.418 2.876 3.204 |
| VASP | supercell | pbesol | 300 eV | 55 | one point | -1 | −171.83774 | 0.168 0.318 2.840 3.224 |
| VASP | supercell | pbesol | 300 eV | 55 | one point | -1 | −171.07499 | 0.315 0.551 2.807 3.162 |
| VASP | supercell | pbesol | 300 eV | 55 | one point | +1 | −172.55521 | −0.396 −0.019 0.144 2.672 |
| VASP | supercell | pbesol | 300 eV | 55 | one point | +1 | −172.54750 | −0.399 −0.011 0.158 2.675 |
| VASP | supercell | pbesol | 300 eV | 55 | one point | +1 | −172.55965 | −0.394 −0.020 0.137 2.670 |
| VASP | supercell | pbesol | 300 eV | 55 | one point | +1 | −172.52947 | −0.132 0.016 2.666 3.061; −0.399 −0.377 0.092 0.244 |
| VASP | supercell | pbesol | 300 eV | 55 | one point |  | −172.38417 | 0.071 0.212 2.753 3.150; −0.330 0.191 0.335 2.780 |
| VASP | supercell | pbesol | 300 eV | 55 | one point |  | −172.38489 | 0.081 0.228 2.741 3.152; −0.331 0.202 0.352 2.768 |
| VASP | supercell | pbesol | 300 eV | 55 | one point |  | −172.38590 | 0.076 0.219 2.749 3.150; −0.329 0.196 0.342 2.776 |
| VASP | supercell | r2scan+rvv10 | 330 eV | 56 | one point |  | −1036.21666 | 0.204 0.347 3.034 3.377 |
| VASP | supercell | r2scan+rvv10 | 330 eV | 55 | one point | -1 | −985.80689 | 0.098 0.247 2.958 3.403 |
| VASP | supercell | r2scan+rvv10 | 330 eV | 55 | one point | +1 | −985.95739 | −0.645 −0.247 −0.076 2.745 |
| VASP | supercell | r2scan+rvv10 | 330 eV | 55 | one point |  | −986.03181 | −0.212 −0.048 2.830 3.254; −0.600 0.031 0.187 2.871 |
| VASP | supercell distorted for a carrier | pbesol | 300 eV | 55 | one point | -1 | −171.75082 | 0.323 0.924 2.875 3.232 |
| VASP | supercell distorted for a carrier | pbesol | 300 eV | 55 | one point | -1 | −171.77554 | 0.354 0.893 2.887 3.247 |
| VASP | supercell distorted for a carrier | pbesol | 300 eV | 55 | one point | -1 | −171.74954 | 0.329 0.920 2.885 3.230 |
| VASP | supercell distorted for a carrier | r2scan+rvv10 | 330 eV | 55 | one point | -1 | −985.57803 | 0.113 0.735 2.969 3.384 |
| VASP | supercell | pbesol | 300 eV | 55 | one point | -1 | −171.98710 | 0.319 0.463 2.845 3.245 |
| VASP | supercell | pbesol | 300 eV | 56 | one point |  | −176.00907 | 0.428 0.567 2.935 3.271 |
